# Powder patterns and thermal motion: LiAgH2O2, polymorph F2

DFT here is VASP in r²SCAN+rVV10.

The nominal charges in LiAgH2O2 are Li +1, Ag +1, H +1 and O -2.

Conventional cell of ordering F2-1 at 300 K, from DFT's static cell and the learned potential's expansion by zero-point and thermal motion together
Polymorph F2 is an ensemble of orderings. Patterns were simulated for ordering F2-1 (P1, 48 atoms) and ordering F2-2 (P1, 48 atoms), which stand for 73% and 27% of its weight at 300 K, each for itself and for any uncalculated orderings that are assigned to it. The drawn pattern is their sum with those weights. Each is a periodic ordering, so disorder within a crystal isn't included. The tables here are for ordering F2-1 alone.
| Space group | a (Å) | b | c | α (°) | β | γ |
| --- | --- | --- | --- | --- | --- | --- |
| P1 | 3.169 | 11.360 | 13.704 | 97.2 | 90.9 | 94.0 |

Its highest X-ray peaks from 2θ = 3.1° to 70°, simulated for a wavelength of 1.5406 Å and lines 0.12° wide, each given by the reflection that adds the most at its top, and how far the learned potential's own cell would shift that
| h k l | d (Å) | 2θ (°) | Peak's height (highest = 100) | Shift in 2θ (°) |
| --- | --- | --- | --- | --- |
| 0 0 2 | 6.795 | 13.02 | 100 | 0.07 |
| 0 0 4 | 3.398 | 26.21 | 16 | 0.15 |
| 1 1 −1 | 2.952 | 30.25 | 18 | −0.49 |
| 0 4 0 | 2.810 | 31.82 | 25 | −0.46 |
| 0 4 −2 | 2.722 | 32.88 | 18 | −0.38 |
| 0 0 6 | 2.265 | 39.76 | 18 | 0.23 |

Mean square displacements in ordering F2-1 at 300 K, in the learned potential (Å²)
| H | Li | O | Ag |
| --- | --- | --- | --- |
| 0.0342 | 0.0174 | 0.0170 | 0.0166 |

Limits and warnings
Texture, absorption, anomalous scattering and diffuse scattering are left out.
Each ordering is periodic, so lines that come only from its order would be weaker, broader or absent in a disordered sample.
With the force constants interpolated between the supercell's own wave vectors, ordering F2-2 has imaginary modes down to 0.07i THz, which are left out of any sum that meets them. They may be artefacts of that interpolation.
In ordering F2-1 48% of the rms force at 100 K isn't harmonic, so its values at that temperature and above are rough.
In ordering F2-2 49% of the rms force at 100 K isn't harmonic, so its values at that temperature and above are rough.
No separate long-range electric term is added to the phonons, so the splitting of longitudinal from transverse optical modes is missing at Γ and rough near it.
Ordinary hydrogen gives neutrons a large incoherent background, and the deuteride's strengths would differ.
